# Phonons of S17 in DFT: TlPd2Cl5

Calculated with VASP (r²SCAN+rVV10) and phonopy.

## The displacements

| Run | Atom | Displacement (Å) | Energy above the undisplaced cell (meV) | Restoring force over displacement (eV/Å²) | Electronic steps |
| --- | --- | --- | --- | --- | --- |
| 1 | Cl 1 | −0.0022 −0.0135 0.0146 | 1.37 | 9.439 | 11 |
| 2 | Cl 1 | −0.0022 0.0135 0.0146 | 1.35 | 3.610 | 10 |
| 3 | Cl 1 | −0.0149 0.0000 −0.0133 | 1.90 | 8.532 | 10 |
| 4 | Cl 9 | −0.0022 −0.0135 0.0146 | 0.30 | 1.800 | 10 |
| 5 | Cl 9 | −0.0022 0.0135 0.0146 | 1.26 | 9.956 | 10 |
| 6 | Cl 9 | −0.0149 0.0000 −0.0133 | 0.79 | 2.595 | 10 |
| 7 | Cl 13 | −0.0022 −0.0135 0.0146 | 0.11 | 2.960 | 10 |
| 8 | Cl 13 | −0.0022 0.0135 0.0146 | 1.21 | 4.477 | 11 |
| 9 | Cl 13 | −0.0149 0.0000 −0.0133 | 2.09 | 10.478 | 10 |
| 10 | Cl 25 | −0.0022 −0.0135 0.0146 | 0.28 | 2.573 | 10 |
| 11 | Cl 25 | −0.0022 0.0135 0.0146 | 2.61 | 11.137 | 10 |
| 12 | Cl 25 | −0.0149 0.0000 −0.0133 | 2.21 | 10.267 | 11 |
| 13 | Cl 29 | −0.0022 −0.0135 0.0146 | −0.01 | 3.672 | 10 |
| 14 | Cl 29 | −0.0022 0.0135 0.0146 | 1.54 | 9.749 | 11 |
| 15 | Cl 29 | −0.0149 0.0000 −0.0133 | 2.18 | 8.651 | 10 |
| 16 | Pd 41 | −0.0022 −0.0135 0.0146 | 3.49 | 18.234 | 11 |
| 17 | Pd 41 | −0.0022 0.0135 0.0146 | 1.21 | 8.636 | 11 |
| 18 | Pd 41 | −0.0149 0.0000 −0.0133 | 3.74 | 17.739 | 10 |
| 19 | Pd 49 | −0.0022 −0.0135 0.0146 | 4.88 | 17.673 | 11 |
| 20 | Pd 49 | −0.0022 0.0135 0.0146 | 1.45 | 8.552 | 10 |
| 21 | Pd 49 | −0.0149 0.0000 −0.0133 | 2.52 | 18.722 | 10 |
| 22 | Tl 57 | −0.0022 −0.0135 0.0146 | 0.22 | 0.968 | 10 |
| 23 | Tl 57 | −0.0022 0.0135 0.0146 | 0.07 | 1.383 | 10 |
| 24 | Tl 57 | −0.0149 0.0000 −0.0133 | 0.33 | 1.007 | 11 |
| 25 | Cl 1 | 0.0022 0.0135 −0.0146 | 2.28 | 8.769 | 11 |
| 26 | Cl 1 | 0.0022 −0.0135 −0.0146 | 0.07 | 3.530 | 9 |
| 27 | Cl 1 | 0.0149 0.0000 0.0133 | 1.67 | 9.302 | 10 |
| 28 | Cl 9 | 0.0022 0.0135 −0.0146 | 0.43 | 1.811 | 11 |
| 29 | Cl 9 | 0.0022 −0.0135 −0.0146 | 2.57 | 9.113 | 11 |
| 30 | Cl 9 | 0.0149 0.0000 0.0133 | 0.26 | 2.643 | 10 |
| 31 | Cl 13 | 0.0022 0.0135 −0.0146 | 1.08 | 2.962 | 11 |
| 32 | Cl 13 | 0.0022 −0.0135 −0.0146 | 0.61 | 4.609 | 10 |
| 33 | Cl 13 | 0.0149 0.0000 0.0133 | 1.92 | 9.575 | 9 |
| 34 | Cl 25 | 0.0022 0.0135 −0.0146 | 0.76 | 2.608 | 11 |
| 35 | Cl 25 | 0.0022 −0.0135 −0.0146 | 1.97 | 11.827 | 11 |
| 36 | Cl 25 | 0.0149 0.0000 0.0133 | 2.07 | 11.140 | 10 |
| 37 | Cl 29 | 0.0022 0.0135 −0.0146 | 1.47 | 3.617 | 10 |
| 38 | Cl 29 | 0.0022 −0.0135 −0.0146 | 2.21 | 9.033 | 11 |
| 39 | Cl 29 | 0.0149 0.0000 0.0133 | 1.44 | 9.458 | 10 |
| 40 | Pd 41 | 0.0022 0.0135 −0.0146 | 3.78 | 17.955 | 8 |
| 41 | Pd 41 | 0.0022 −0.0135 −0.0146 | 2.27 | 8.647 | 11 |
| 42 | Pd 41 | 0.0149 0.0000 0.0133 | 3.35 | 17.605 | 10 |
| 43 | Pd 49 | 0.0022 0.0135 −0.0146 | 2.19 | 17.628 | 11 |
| 44 | Pd 49 | 0.0022 −0.0135 −0.0146 | 1.98 | 8.562 | 11 |
| 45 | Pd 49 | 0.0149 0.0000 0.0133 | 5.04 | 18.984 | 10 |
| 46 | Tl 57 | 0.0022 0.0135 −0.0146 | 0.17 | 0.921 | 10 |
| 47 | Tl 57 | 0.0022 −0.0135 −0.0146 | 0.49 | 1.386 | 11 |
| 48 | Tl 57 | 0.0149 0.0000 0.0133 | 0.09 | 1.009 | 11 |

## The run that the report quotes

```
DAV:   5    -0.103984997507E+04    0.11536E-02   -0.83858E-03  1336   0.615E-01    0.264E-01
DAV:   6    -0.103985009639E+04   -0.12131E-03   -0.24996E-03  1360   0.184E-01    0.975E-02
DAV:   7    -0.103985011188E+04   -0.15491E-04   -0.36186E-04  1408   0.782E-02    0.382E-02
DAV:   8    -0.103985011599E+04   -0.41075E-05   -0.40060E-05  1192   0.295E-02    0.204E-02
DAV:   9    -0.103985012368E+04   -0.76933E-05   -0.83160E-06   728   0.170E-02    0.102E-02
DAV:  10    -0.103985011876E+04    0.49163E-05   -0.27434E-06   488   0.112E-02    0.341E-03
DAV:  11    -0.103985011779E+04    0.96951E-06   -0.19729E-06   472   0.695E-03
   1 F= -.10398501E+04 E0= -.10398501E+04  d E =-.236590E-35
```

```
  FREE ENERGIE OF THE ION-ELECTRON SYSTEM (eV)
  ---------------------------------------------------
  free  energy   TOTEN  =     -1039.85011779 eV

  energy  without entropy=    -1039.85011779  energy(sigma->0) =    -1039.85011779
 POSITION                                       TOTAL-FORCE (eV/Angst)
 -----------------------------------------------------------------------------------
     -6.19923     -0.69652      4.54481        -0.025996     -0.118617      0.078274
     -0.70723     -0.69652      4.44225         0.013030     -0.041613     -0.004456
     -6.19923      7.44229      4.54481         0.012470     -0.041558     -0.004808
     -2.05430     -0.69652     13.27366         0.012849     -0.041821     -0.004767
    -10.27675      3.37289     -4.23711        -0.014526     -0.042416      0.004006
     -6.13182     -4.76593      4.49174        -0.013144     -0.041511      0.003607
    -11.62382      3.37289      4.59431        -0.012581     -0.041832      0.004470
     -6.13182      3.37289      4.49174        -0.013105     -0.041121      0.004178
     -9.84109     -7.76619      1.54959        -0.004099      0.023052      0.025129
     -5.69616      0.37262     10.27844        -0.004753      0.022777      0.025622
     -9.84109      0.37262      1.54959        -0.004351      0.023785      0.024860
     -4.34909      0.37262      1.44702        -0.003673      0.024376      0.023345
     -6.98686      0.46535     -1.21393        -0.002666     -0.027541      0.005994
     -2.84193     -7.67346      7.51492        -0.003643     -0.028223      0.006495
     -8.33392      0.46535      7.61749        -0.002969     -0.029510      0.005412
     -2.84193      0.46535      7.51492        -0.000149     -0.027893      0.008960
     -9.48913     -3.60405      1.52164         0.003057     -0.028606     -0.005525
     -3.99713     -3.60405      1.41907         0.003152     -0.028711     -0.006031
     -9.48913      4.53476      1.52164         0.003329     -0.028419     -0.007062
     -5.34419     -3.60405     10.25048         0.002407     -0.028485     -0.007291
     -7.98196     -3.69679      7.58953        -0.053062     -0.086367      0.088995
     -2.48996     -3.69679      7.48696         0.004114      0.023057     -0.024883
     -6.63489     -3.69679     -1.24188         0.004337      0.023307     -0.025573
     -2.48996      4.44203      7.48696         0.004845      0.023123     -0.025015
     -8.79936     -2.70086      4.53066         0.026514     -0.034985      0.041930
     -3.30736     -2.70086      4.42809         0.010424     -0.022191     -0.003076
     -8.79936      5.43796      4.53066         0.010359     -0.022266     -0.003125
     -3.30736      5.43796      4.42809         0.010323     -0.022301     -0.002894
     -6.93998     -5.72418      1.57085        -0.006507     -0.013074      0.035577
     -2.79505      2.41463     10.29970        -0.005892     -0.013735      0.035448
     -6.93998      2.41463      1.57085        -0.007309     -0.012416      0.033359
     -2.79505     -5.72418     10.29970        -0.006010     -0.013584      0.035628
     -7.67662      1.36855     -4.22295        -0.010265     -0.022381      0.003069
     -4.87876      1.36855     13.33731        -0.010466     -0.022295      0.003275
     -9.02369      1.36855      4.60847        -0.010753     -0.022764      0.003227
     -3.53169      1.36855      4.50590        -0.010188     -0.023282      0.004394
    -10.88306     -1.65478      7.56827         0.006441     -0.014099     -0.034734
     -5.39107     -1.65478      7.46570         0.020807     -0.025722      0.001677
     -9.53600     -1.65478     -1.26315         0.006112     -0.013442     -0.035618
     -4.04401     -1.65478     -1.36571         0.006099     -0.013321     -0.035580
     -7.14652     -2.22961      6.05570         0.068160      0.236531     -0.259569
     -1.65230     -2.21614      5.93852        -0.008467      0.013561      0.021983
     -7.14429      5.92267      6.04109        -0.008199      0.013171      0.022363
     -1.65230      5.92267      5.93852        -0.007936      0.012930      0.021697
     -9.33169      1.85326     -5.73338         0.007645      0.013800     -0.022151
     -6.53382      1.85326     11.82688         0.007867      0.013911     -0.022816
    -10.67875      1.85326      3.09803         0.007866      0.013491     -0.021799
     -5.18676      1.85326      2.99547         0.009255      0.012575     -0.021571
     -9.94639     -0.11848      6.09206        -0.043006      0.061513     -0.044516
     -4.45440     -0.11848      5.98949        -0.059126      0.052275     -0.049844
     -8.59933     -0.11848     -2.73936        -0.044260      0.060402     -0.043951
     -4.45440      8.02034      5.98949        -0.043684      0.060777     -0.043472
     -7.87665     -4.18788      3.04707         0.044615      0.059010      0.045636
     -3.73172      3.95093     11.77591         0.043848      0.060866      0.044143
     -7.87665      3.95093      3.04707         0.044310      0.060504      0.044557
     -2.38466      3.95093      2.94450         0.044373      0.059818      0.044428
     -9.64801      2.47768     -0.88037        -0.001210      0.006735      0.007165
     -5.50308     -5.66113      7.84848         0.006699      0.004149      0.008642
     -9.64801     -5.66113     -0.88037         0.002340      0.008826      0.006674
     -5.50308      2.47768      7.84848         0.002286      0.008270      0.005991
     -6.82797     -1.59172      1.18808        -0.001166      0.009243     -0.004177
     -1.33598     -1.59172      1.08551        -0.002560      0.008661     -0.006414
     -8.17504     -1.59172     10.01949        -0.002255      0.012628     -0.002578
     -2.68304     -1.59172      9.91692        -0.001959      0.008976     -0.006918
 -----------------------------------------------------------------------------------
    total drift:                                0.000127     -0.006780     -0.002339
```

## Frequencies at the wave vectors that the supercell holds, in THz

(0.250, 0.500, 0.500): 0.52 0.52 0.72 0.72 0.90 0.90 1.24 1.24 1.49 1.49 1.81 1.81 2.25 2.25 2.65 2.65 2.83 2.83 3.26 3.26 3.43 3.43 3.68 3.68 4.07 4.07 4.45 4.45 4.57 4.57 5.00 5.00 7.98 7.98 8.14 8.14 8.72 8.72 9.01 9.01 9.40 9.40 9.81 9.81 10.12 10.12 10.31 10.31

(0.500, 0.000, 0.000): 0.55 0.69 0.71 0.86 1.00 1.02 1.25 1.30 1.39 1.58 1.76 1.96 1.98 2.16 2.72 2.80 2.90 2.92 3.06 3.19 3.34 3.42 3.72 3.77 3.90 3.99 4.28 4.37 4.70 4.70 4.95 5.11 7.89 8.05 8.06 8.21 8.68 8.72 9.01 9.02 9.42 9.48 9.78 9.84 10.00 10.21 10.24 10.40

Further known sources of error: the phonons' missing dipole–dipole term; the mesh of k-points or wave vectors.
